# A search for hops corrected by DFT for S4: NaZn2AsSe

Its self-consistent runs, the preliminary ones and those for corrections included. Energies and band edges depend on the cutoff and k-points, and different programs and functionals share no zero
| Program | Functional | Cutoff (eV) | Cell | Å³/atom | k-points | Energy (eV) | Largest force (eV/Å) |
| --- | --- | --- | --- | --- | --- | --- | --- |
| VASP | r2scan+rvv10 | 500 | Na18Zn36As18Se17 | 21.299 | 3 | −920.88582 | 0.2781 |
| VASP | r2scan+rvv10 | 500 | Na18Zn36As18Se17 | 21.299 | 3 | −920.93304 | 0.0914 |
| VASP | r2scan+rvv10 | 500 | Na18Zn36As18Se17 | 21.299 | 5 | −917.71681 | 0.6236 |
| VASP | r2scan+rvv10 | 500 | Na18Zn36As18Se17 | 21.299 | 5 | −918.16215 | 0.6878 |
| VASP | r2scan+rvv10 | 500 | Na18Zn36As18Se17 | 21.299 | 5 | −918.46253 | 0.5042 |
| VASP | r2scan+rvv10 | 500 | Na18Zn36As18Se17 | 21.299 | 5 | −918.68648 | 0.1730 |
| VASP | r2scan+rvv10 | 500 | Na18Zn36As18Se17 | 21.299 | 5 | −918.72497 | 0.1844 |
| VASP | r2scan+rvv10 | 500 | Na18Zn36As18Se17 | 21.299 | 5 | −918.73364 | 0.2060 |
| VASP | r2scan+rvv10 | 500 | Na18Zn36As18Se17 | 21.299 | 4 | −917.22028 | 0.5214 |
| VASP | r2scan+rvv10 | 500 | Na18Zn36As18Se17 | 21.299 | 4 | −917.89763 | 0.4801 |
| VASP | r2scan+rvv10 | 500 | Na18Zn36As18Se17 | 21.299 | 4 | −918.23396 | 0.3717 |
| VASP | r2scan+rvv10 | 500 | Na18Zn36As18Se17 | 21.299 | 4 | −918.32186 | 0.3012 |
| VASP | r2scan+rvv10 | 500 | Na18Zn36As18Se17 | 21.299 | 4 | −918.35214 | 0.1980 |
| VASP | r2scan+rvv10 | 500 | Na18Zn36As18Se17 | 21.299 | 4 | −918.35334 | 0.2358 |
